# Thermal expansion and heat capacity: NaCr3Cl8O, polymorph S83

The nominal charges in NaCr3Cl8O are Na +1, Cr +3, Cl -1 and O -2.

Thermal expansion and heat capacity of polymorph S83, from harmonic phonons in the learned potential
| At 300 K | Value | Error bar | The bar covers |
| --- | --- | --- | --- |
| Volume expansion, first order (10⁻⁶/K) | 67.2 | ±33.6 | supercell, mesh and strain; the two theories |
| Volume expansion, quasi-harmonic over volume (10⁻⁶/K) | 100.7 | ±34.4 | the two theories; the fit's range |
| Grüneisen parameter, αBV/Cv | 1.02 | ±0.51 | supercell, mesh and strain; the two theories |
| Cp (J/(K mol of atoms)) | 22.67 | ±0.24 | supercell, mesh and strain; the expansion's bar |
| Vibrational entropy (J/(K mol of atoms)) | 28.06 | ±0.01 | supercell, mesh and strain |
| Static bulk modulus (GPa) | 27.1 | ±0.1 | supercell, mesh and strain |
| Bulk modulus, quasi-harmonic over volume (GPa) | 20.0 | ±1.0 | the fit's range |
| Cp (J/(g K)) | 0.616 | ±0.007 | supercell, mesh and strain; the expansion's bar |
| Debye temperature of the hot limit, from the mean square frequency (K) | 490 | not calculated | nothing |

Linear expansion of S83 at 300 K, to first order (10⁻⁶/K)
| Run | Along a | Along b | Along c | Least principal value | Middle | Greatest |
| --- | --- | --- | --- | --- | --- | --- |
| Main | 14.0 | 20.5 | 6.1 | −43.8 | 7.5 | 103.5 |
| Repeated with other settings | 13.9 | 20.4 | 6.0 | −44.0 | 7.6 | 103.6 |

Against temperature
| T (K) | Volume expansion, first order (10⁻⁶/K) | Volume expansion, quasi-harmonic over volume (10⁻⁶/K) | Cp, first order (J/(g K)) | Bulk modulus, quasi-harmonic over volume (GPa) |
| --- | --- | --- | --- | --- |
| 100 | 46.3 | 56.8 | 0.336 | 24.6 |
| 200 | 62.3 | 82.4 | 0.539 | 22.4 |
| 300 | 67.2 | 100.7 | 0.616 | 20.0 |

Sources of the error bar on the first-order volume expansion of S83, added in quadrature
| Source | Arithmetic | Change (10⁻⁶/K) |
| --- | --- | --- |
| supercell, mesh and strain | 67.14 − 67.20 | −0.06 |
| the two theories | 100.75 − 67.20 | 33.55 |

Limits and warnings
No bar covers anharmonicity beyond the quasi-harmonic level or the functional's error.
With the force constants interpolated between the supercell's own wave vectors, S83 has imaginary modes down to 0.08i THz, which are left out of any sum that meets them. At q = (0, 1/8, 0) in the conventional cell's reciprocal axes, interpolation gives 0.08i THz, and a supercell that holds that wave vector gives 0.21 THz. So that mode is an artefact of the interpolation.
The potential has no spins, so magnetic order, its heat capacity and its coupling to the lattice are left out.
For Na in S83 43% of the rms force isn't harmonic at 300 K, so that element's motion is rough from there.
No separate long-range electric term is added to the phonons, so the splitting of longitudinal from transverse optical modes is missing at Γ and rough near it.
Values above room temperature assume that the phase survives.

Wall time and hardware
The relaxation and the phonons at rest, under strain and at each volume, with their tests, in the learned potential, for S83 (26 atoms in the cell): 9 s on one H100 and 20 CPU cores, both shared with up to five other calculations.


The route over volume fits a parabola to the phonons' free energy and entropy. On the same volumes, other polynomials give:
| T (K) | Fit | Volume expansion (10⁻⁶/K) | Bulk modulus (GPa) |
| --- | --- | --- | --- |
| 300 | Parabola, as above | 100.7 | 20.0 |
| 300 | Cubic | 123.0 | 17.1 |
| 300 | Quartic | 133.4 | 15.9 |
So these quasi-harmonic values hang on the fit's order, which no bar covers. The higher orders also follow the noise more, so they
  don't replace the parabola's.